# A search for the voltage window for S1: Zn3BP3O12

Its self-consistent runs, the preliminary ones and those for corrections included. Energies and band edges depend on the cutoff and k-points, and different programs and functionals share no zero
| Program | Functional | Cutoff (eV) | Cell | Å³/atom | k-points | Energy (eV) | Pressure (GPa) | Largest force (eV/Å) |
| --- | --- | --- | --- | --- | --- | --- | --- | --- |
| VASP | r2scan+rvv10 (spin) | 500 | B1P1O4 | 10.578 | 14 | −54.27957 |  | 0.0778 |
| VASP | r2scan+rvv10 | 600 | B1P1O4 | 10.249 | 14 | −54.29818 | 0.011 | 0.0051 |
| VASP | r2scan+rvv10 | 600 | B1P1O4 | 10.249 | 48 | −54.29821 | −0.064 | 0.0052 |
| VASP | r2scan+rvv10 (spin) | 500 | Zn4B6O13 | 9.021 | 4 | −206.47246 |  | 0.1612 |
| VASP | r2scan+rvv10 | 600 | Zn4B6O13 | 8.992 | 4 | −206.46932 | 0.078 | 0.0063 |
| VASP | r2scan+rvv10 | 600 | Zn4B6O13 | 8.992 | 10 | −206.47009 | 0.102 | 0.0051 |
| VASP | r2scan+rvv10 (spin) | 500 | Zn12P12O42 | 11.162 | 4 | −597.01555 |  | 0.3752 |
| VASP | r2scan+rvv10 | 600 | Zn12P12O42 | 10.908 | 4 | −597.24446 | −0.000 | 0.0108 |
| VASP | r2scan+rvv10 | 600 | Zn12P12O42 | 10.908 | 13 | −597.24611 | 0.113 | 0.0100 |
| VASP | r2scan+rvv10 (spin) | 500 | Zn8P16 | 19.686 | 6 | −217.26288 |  | 0.0686 |
| VASP | r2scan+rvv10 | 600 | Zn8P16 | 19.456 | 3 | −217.27497 | −0.054 | 0.0047 |
| VASP | r2scan+rvv10 | 600 | Zn8P16 | 19.456 | 12 | −217.32069 | −0.023 | 0.0183 |
| VASP | r2scan+rvv10 (spin) | 500 | Li6Zn6P6O24 | 11.674 | 6 | −365.86671 |  | 0.4068 |
| VASP | r2scan+rvv10 | 600 | Li6Zn6P6O24 | 11.521 | 4 | −365.99521 | 0.092 | 0.0331 |
| VASP | r2scan+rvv10 | 600 | Li6Zn6P6O24 | 11.521 | 12 | −365.99711 | 0.079 | 0.0316 |
| VASP | r2scan+rvv10 (spin) | 500 | Zn2B8O14 | 7.524 | 12 | −215.20325 |  | 0.0736 |
| VASP | r2scan+rvv10 | 600 | Zn2B8O14 | 7.505 | 8 | −215.19560 | −0.006 | 0.0043 |
| VASP | r2scan+rvv10 | 600 | Zn2B8O14 | 7.505 | 27 | −215.19688 | −0.015 | 0.0044 |
| VASP | r2scan+rvv10 (spin) | 500 | Zn6P4O16 | 11.178 | 10 | −234.82810 |  | 0.1195 |
| VASP | r2scan+rvv10 | 600 | Zn6P4O16 | 10.985 | 7 | −234.92293 | −0.010 | 0.0356 |
| VASP | r2scan+rvv10 | 600 | Zn6P4O16 | 10.985 | 26 | −234.92283 | 0.063 | 0.0349 |
